# Local structure and the atoms' vibrations: AlAg10B5Se6S8, polymorph F2

The nominal charges in AlAg10B5Se6S8 are Al +3, Ag +1, B +3, Se -2 and S -2.

Local structure and the atoms' vibrations of polymorph F2: near contacts, from the learned potential's harmonic phonons
Polymorph F2 is an ensemble of orderings, and the values are those of ordering F2-1 (P1, 60 atoms) alone. It stands for 94% of the weight at 300 K, which is its own and that of any other orderings that weren't calculated and are assigned to it. It is periodic, so disorder among the sites isn't included.
| Pair | Contacts in the primitive cell | Mean length (Å) | Static variance (Å²) | Thermal σ² at 20 K (Å²) | At 300 K | Range of lengths (Å) | Range of σ² at 300 K |
| --- | --- | --- | --- | --- | --- | --- | --- |
| B–S | 28 | 1.861 | 0.0037 | 0.0029 | 0.0032 | 1.783 to 1.959 | 0.0026 to 0.0043 |
| B–Se | 6 | 2.039 | 0.0016 | 0.0030 | 0.0038 | 1.976 to 2.089 | 0.0033 to 0.0043 |
| Ag–B | 1 | 2.442 | 0.0000 | 0.0055 | 0.0136 | 2.442 to 2.442 | 0.0136 to 0.0136 |
| Al–S | 2 | 2.309 | 0.0001 | 0.0030 | 0.0044 | 2.298 to 2.320 | 0.0042 to 0.0047 |
| Al–Se | 6 | 2.377 | 0.0002 | 0.0024 | 0.0039 | 2.362 to 2.404 | 0.0037 to 0.0041 |
| Ag–S | 25 | 2.639 | 0.0113 | 0.0046 | 0.0223 | 2.448 to 2.873 | 0.0062 to 0.0859 |
| Ag–Se | 49 | 2.719 | 0.0247 | 0.0033 | 0.0181 | 2.474 to 3.153 | 0.0040 to 0.0750 |
| Ag–Ag | 31 | 3.125 | 0.0341 | 0.0063 | 0.0549 | 2.857 to 3.492 | 0.0158 to 0.1056 |

The atoms' vibrations in ordering F2-1, where β is the reduced partition function ratio for a nominal isotope one unit heavier than the element's mean mass
| Element | Kinetic energy at 300 K (meV) | Mean force constant (N/m) | 1000 ln β per mass unit at 300 K | At 600 K |
| --- | --- | --- | --- | --- |
| B | 66.48 | 288 | 90.75 | 25.98 |
| Al | 46.56 | 175 | 10.75 | 2.79 |
| S | 46.67 | 223 | 9.23 | 2.49 |
| Se | 40.92 | 138 | 1.03 | 0.26 |
| Ag | 39.36 | 50 | 0.21 | 0.05 |

Limits and warnings
The motion is harmonic, so the peaks are symmetric. These values have no error bar of their own.
In ordering F2-1 67% of the rms force at 600 K isn't harmonic, so its values at that temperature and above are rough.
For Ag in ordering F2-1 59% of the rms force isn't harmonic at 300 K, so that element's motion is rough from there.
In ordering F2-37 75% of the rms force at 600 K isn't harmonic, so its values at that temperature and above are rough.
For Ag in ordering F2-37 55% of the rms force isn't harmonic at 300 K, so that element's motion is rough from there.
No separate long-range electric term is added to the phonons, so the splitting of longitudinal from transverse optical modes is missing at Γ and rough near it.
The Ag–Se shell has no clear end, as the next distance after 3.153 Å is 3.304 Å.
The Ag–Ag shell has no clear end, as the next distance after 3.492 Å is 3.629 Å.
Neutrons are strongly absorbed by natural B, and that absorption is left out.

Wall time and hardware
The phonons, the pair distributions and the neutron spectra together, in the learned potential, for ordering F2-1 (60 atoms in the cell): 81 s on one H100 and 20 CPU cores, both shared with up to five other calculations.
The phonons, the pair distributions and the neutron spectra together, in the learned potential, for ordering F2-37 (60 atoms in the cell): 88 s on one H100 and 20 CPU cores, both shared with up to five other calculations.
